# Phonons of AlH3 in DFT: CsAl3HgH12

Calculated with VASP (r²SCAN+rVV10) and phonopy.

## The displacements

| Run | Atom | Displacement (Å) | Energy above the undisplaced cell (meV) | Restoring force over displacement (eV/Å²) | Electronic steps |
| --- | --- | --- | --- | --- | --- |
| 1 | H 1 | −0.0094 0.0054 0.0168 | 0.31 | 2.121 | 9 |
| 2 | H 1 | 0.0132 0.0127 −0.0079 | 0.20 | 3.178 | 9 |
| 3 | H 1 | −0.0128 0.0025 −0.0152 | 2.62 | 11.227 | 9 |
| 4 | H 13 | −0.0094 0.0054 0.0168 | 1.17 | 7.480 | 9 |
| 5 | H 13 | 0.0132 0.0127 −0.0079 | 1.88 | 3.330 | 9 |
| 6 | H 13 | −0.0128 0.0025 −0.0152 | 0.49 | 3.906 | 9 |
| 7 | H 25 | −0.0094 0.0054 0.0168 | 0.97 | 7.469 | 9 |
| 8 | H 25 | 0.0132 0.0127 −0.0079 | 1.48 | 10.960 | 9 |
| 9 | H 25 | −0.0128 0.0025 −0.0152 | 0.97 | 2.419 | 9 |
| 10 | Al 73 | −0.0094 0.0054 0.0168 | 2.88 | 14.245 | 9 |
| 11 | Al 73 | 0.0132 0.0127 −0.0079 | 2.87 | 14.192 | 9 |
| 12 | Al 73 | −0.0128 0.0025 −0.0152 | 2.88 | 14.252 | 9 |
| 13 | Al 85 | −0.0094 0.0054 0.0168 | 2.87 | 14.295 | 9 |
| 14 | Al 85 | 0.0132 0.0127 −0.0079 | 2.88 | 14.187 | 9 |
| 15 | Al 85 | −0.0128 0.0025 −0.0152 | 2.88 | 14.255 | 9 |
| 16 | H 1 | 0.0094 −0.0054 −0.0168 | 0.60 | 2.122 | 9 |
| 17 | H 1 | −0.0132 −0.0127 0.0079 | 1.11 | 3.104 | 9 |
| 18 | H 1 | 0.0128 −0.0025 0.0152 | 1.88 | 10.988 | 9 |
| 19 | H 13 | 0.0094 −0.0054 −0.0168 | 1.94 | 7.769 | 9 |
| 20 | H 13 | −0.0132 −0.0127 0.0079 | −0.49 | 3.343 | 9 |
| 21 | H 13 | 0.0128 −0.0025 0.0152 | 1.14 | 3.949 | 9 |
| 22 | H 25 | 0.0094 −0.0054 −0.0168 | 2.13 | 7.772 | 9 |
| 23 | H 25 | −0.0132 −0.0127 0.0079 | 3.00 | 11.187 | 9 |
| 24 | H 25 | 0.0128 −0.0025 0.0152 | 0.04 | 2.360 | 9 |
| 25 | Al 73 | 0.0094 −0.0054 −0.0168 | 2.88 | 14.245 | 9 |
| 26 | Al 73 | −0.0132 −0.0127 0.0079 | 2.86 | 14.192 | 9 |
| 27 | Al 73 | 0.0128 −0.0025 0.0152 | 2.88 | 14.252 | 9 |
| 28 | Al 85 | 0.0094 −0.0054 −0.0168 | 2.90 | 14.257 | 9 |
| 29 | Al 85 | −0.0132 −0.0127 0.0079 | 2.86 | 14.219 | 9 |
| 30 | Al 85 | 0.0128 −0.0025 0.0152 | 2.88 | 14.251 | 9 |

## The run that the report quotes

```
DAV:   3    -0.413765686929E+03   -0.14869E-01   -0.20274E-01   344   0.942E-01    0.426E+00
DAV:   4    -0.413740458025E+03    0.25229E-01   -0.36381E-02   344   0.359E-01    0.492E-01
DAV:   5    -0.413741366189E+03   -0.90816E-03   -0.54055E-04   384   0.518E-02    0.886E-02
DAV:   6    -0.413741389757E+03   -0.23568E-04   -0.11793E-04   360   0.187E-02    0.156E-02
DAV:   7    -0.413741442024E+03   -0.52267E-04   -0.38890E-06   288   0.409E-03    0.867E-03
DAV:   8    -0.413741427308E+03    0.14716E-04   -0.23656E-07   200   0.114E-03    0.334E-03
DAV:   9    -0.413741424876E+03    0.24319E-05   -0.66387E-08   184   0.512E-04
   1 F= -.41374142E+03 E0= -.41374142E+03  d E =-.392701E-16
```

```
  FREE ENERGIE OF THE ION-ELECTRON SYSTEM (eV)
  ---------------------------------------------------
  free  energy   TOTEN  =      -413.74142488 eV

  energy  without entropy=     -413.74142488  energy(sigma->0) =     -413.74142488
 POSITION                                       TOTAL-FORCE (eV/Angst)
 -----------------------------------------------------------------------------------
     -2.99856      2.41293     -2.93527         0.019124      0.024311      0.011722
     -5.19439      6.21623     -2.93527         0.019733      0.023884      0.011618
      3.58894      6.21623     -2.93527         0.027174      0.025213      0.013073
     -5.19439      3.68070      0.97842         0.018837      0.024776      0.011791
     -0.80272      6.21623     -2.93527         0.016829      0.021944      0.024188
     -9.58606      3.68070      0.97842         0.019132      0.024300      0.011618
     -0.80272      3.68070      0.97842         0.015821      0.029473      0.005596
     -2.99856      7.48399      0.97842         0.019833      0.023279      0.009217
     -2.99856      4.94846     -6.84897         0.018045      0.024504      0.011112
      1.39311      7.48399      0.97842         0.015863      0.022909      0.006401
     -7.39022      2.41293     -2.93527         0.018641      0.024802      0.010897
     -2.99856      4.94846      4.89212         0.022115      0.019993      0.013632
     -0.59038      3.80329     -2.93527        -0.033082     -0.005865      0.042957
     -2.78622      7.60659     -2.93527        -0.046138     -0.038946      0.011002
     -0.59038      1.26776      0.97842        -0.045661     -0.038377      0.010455
     -2.78622      5.07106      0.97842        -0.040725     -0.043410      0.001260
      1.60545      7.60659     -2.93527        -0.044084     -0.030724      0.014152
     -7.17788      5.07106      0.97842        -0.045766     -0.040721      0.008572
      1.60545      5.07106      0.97842        -0.046324     -0.039065      0.010707
     -0.59038      8.87435      0.97842        -0.045825     -0.043145      0.008441
     -0.59038      6.33882     -6.84897        -0.045523     -0.040759      0.008792
     -2.78622      2.53553      4.89212        -0.044923     -0.041903      0.009251
     -4.98205      3.80329     -2.93527        -0.044802     -0.039471      0.011229
     -0.59038      6.33882      4.89212        -0.044073     -0.041617      0.009254
     -1.39311      4.94846     -0.97842        -0.052260      0.060174      0.075092
      0.80272      6.21623     -8.80582         0.018119      0.056120      0.024390
     -1.39311      2.41294      2.93527         0.017568      0.057943      0.022945
      0.80272      3.68070     -4.89212         0.019585      0.055162      0.020014
     -5.78477      2.41294      2.93527         0.012869      0.051239      0.027297
     -3.58894      3.68070     -4.89212         0.015604      0.056180      0.025110
      0.80272      6.21623      2.93527         0.017449      0.056621      0.023145
     -3.58894      1.14517     -0.97842         0.019383      0.058787      0.022768
     -1.39311      7.48399     -4.89212         0.015429      0.057560      0.024505
      0.80272      1.14517     -0.97842         0.016084      0.055649      0.025908
     -5.78477      4.94846     -0.97842         0.018962      0.056761      0.024291
      2.99856      4.94846     -0.97842         0.014745      0.055544      0.027260
     -1.60545      2.53553     -0.97842         0.046443      0.049895     -0.005596
     -3.80128      6.33882     -0.97842         0.046463      0.038954     -0.010479
     -1.60545      7.60659     -8.80582         0.045746      0.041106     -0.008475
     -3.80128      3.80329      2.93527         0.044704      0.037468     -0.011282
      0.59038      6.33882     -0.97842         0.058726      0.076655      0.024102
     -3.80128      1.26776     -4.89212         0.045601      0.038644     -0.010492
     -5.99711      5.07106     -4.89212         0.045012      0.039812     -0.010926
      2.78622      5.07106     -4.89212         0.049811      0.037103     -0.018597
     -1.60545      5.07106     -4.89212         0.044220      0.041476     -0.009037
     -3.80128      8.87435     -4.89212         0.044778      0.039845     -0.011142
     -5.99711      2.53553     -0.97842         0.044864      0.042179     -0.009288
     -3.80128      3.80329     -8.80582         0.044425      0.041586     -0.008731
      0.80272      3.92589     -0.97842        -0.021893     -0.025615      0.000404
     -1.39311      7.72918     -0.97842        -0.015804     -0.028679     -0.009065
     -5.78477      2.65812     -4.89212        -0.019288     -0.023767     -0.011791
     -1.39311      5.19365      2.93527        -0.018124     -0.025287     -0.013496
      2.99856      7.72918     -0.97842        -0.018827     -0.024253     -0.010984
     -1.39311      2.65812     -4.89212        -0.022071     -0.025655     -0.016358
     -3.58894      6.46142     -4.89212        -0.019881     -0.024068     -0.011586
      5.19439      6.46142     -4.89212        -0.019112     -0.023793     -0.010916
      0.80272      6.46142     -4.89212        -0.022133     -0.019147     -0.017086
     -7.98061      3.92589     -0.97842        -0.018794     -0.024272     -0.011077
     -3.58894      3.92589     -0.97842        -0.010808     -0.023352     -0.009649
     -1.39311      5.19365     -8.80582        -0.018181     -0.024686     -0.011067
     -5.19439      3.92589      4.89212        -0.020564     -0.061739     -0.022170
     -2.99856      5.19365     -2.93527        -0.018469     -0.057471     -0.022223
     -5.19439      8.99695     -2.93527        -0.014593     -0.056298     -0.024965
     -2.99856      2.65812      0.97842        -0.014032     -0.054163     -0.026710
      1.39311      5.19365     -2.93527        -0.078127     -0.051231      0.020960
     -0.80272      8.99695     -2.93527        -0.017125     -0.057362     -0.023577
     -5.19439      3.92589     -6.84897        -0.018146     -0.055508     -0.024724
     -0.80272      6.46142      0.97842        -0.013836     -0.057875     -0.029517
     -5.19439      6.46142      0.97842        -0.015746     -0.056373     -0.026358
     -2.99856      7.72918     -6.84897        -0.017968     -0.056877     -0.024139
      1.39311      7.72918     -6.84897        -0.015640     -0.055067     -0.026546
     -7.39022      5.19365     -2.93527        -0.015468     -0.056933     -0.024869
      2.19583      3.80329      0.00000         0.006215     -0.001314     -0.000656
     -0.00000      7.60659     -0.00000        -0.002593      0.023647      0.015971
     -4.39167      2.53553     -3.91370         0.000650     -0.000524      0.000948
     -0.00000      5.07106      3.91370        -0.002656      0.002225      0.002904
     -2.19583      1.26776      3.91370         0.000655     -0.000511      0.000916
     -0.00000      2.53553     -3.91370        -0.002921      0.023292      0.015816
     -2.19583      6.33882     -3.91370         0.006171     -0.001359     -0.000595
      0.00000      0.00000      0.00000        -0.000624     -0.000903     -0.000001
      2.19583      6.33882     -3.91370        -0.020255     -0.026197      0.022279
     -6.58750      3.80329      0.00000        -0.000625     -0.000923      0.000015
     -2.19583      3.80329     -0.00000        -0.020540     -0.026127      0.022268
     -0.00000      5.07106     -7.82740        -0.002702      0.002177      0.002908
     -0.00942      5.07650     -1.94006         0.135310     -0.077597     -0.239596
     -2.19583      8.87435     -1.95685        -0.002449      0.004314     -0.005443
     -0.00000      2.53553      1.95685         0.002929     -0.005145      0.004859
     -2.19583      6.33882      1.95685        -0.006944      0.009272      0.017442
     -4.39167      2.53553      1.95685        -0.000749     -0.002706     -0.003673
     -2.19583      3.80329     -5.87055         0.004245     -0.001356      0.003340
      2.19583      6.33882      1.95685         0.003317     -0.001468      0.004204
     -2.19583      1.26776     -1.95685        -0.000733     -0.002682     -0.003672
     -0.00000      7.60659     -5.87055         0.003820     -0.004926      0.003959
     -2.19583      3.80329      5.87055        -0.003324      0.004093     -0.004489
     -4.39167      5.07106     -1.95685        -0.004577      0.003227     -0.006381
      4.39167      5.07106     -1.95685        -0.005535      0.003112     -0.005532
 -----------------------------------------------------------------------------------
    total drift:                                0.002498      0.000365     -0.002081
```

## Frequencies at the wave vectors that the supercell holds, in THz

(0.333, 0.000, 0.333): 4.05 4.12 7.17 8.69 10.01 10.40 16.07 19.66 19.98 21.05 22.40 26.11 26.73 28.20 29.29 31.48 31.86 32.27 47.45 52.62 53.94 54.69 58.43 60.80

(0.167, −0.250, −0.083): 4.67 5.52 6.48 9.38 9.59 10.01 16.67 19.50 20.63 21.57 22.72 25.43 26.79 28.08 29.11 31.15 31.80 32.14 47.70 53.05 53.20 54.10 58.98 60.49

(−0.333, 0.500, 0.167): 5.05 7.13 7.57 8.01 8.29 10.03 17.84 18.57 19.49 21.10 22.82 25.05 26.56 27.33 30.03 30.96 32.27 32.37 50.40 51.29 51.56 53.97 59.64 60.69

(0.500, 0.250, −0.250): 5.55 5.73 6.35 9.38 9.46 9.67 17.09 19.14 20.64 21.46 22.76 24.92 26.71 27.64 29.56 30.96 32.12 32.36 48.33 52.76 53.27 53.37 59.46 60.40

(0.167, 0.250, 0.417): 5.81 6.09 7.21 8.36 9.45 9.70 18.06 18.81 19.86 20.19 25.05 25.54 27.42 27.77 29.90 30.28 31.17 31.43 49.44 50.95 53.19 53.34 59.88 60.21

(0.000, 0.500, 0.500): 7.09 7.16 7.63 7.73 8.38 8.49 18.48 18.72 19.44 19.66 23.90 24.11 26.79 26.85 30.49 30.61 32.14 32.22 51.33 51.34 51.81 51.95 60.29 60.31
